# More states and competing phases in DFT: Mg5Sn4O2F14

DFT here is VASP in r²SCAN+rVV10.

F1-2, as DFT relaxed it:
P1; a 5.397, b 9.851, c 12.992, α 90.9, β 94.8, γ 90.4
Mg 0.505 0.370 0.454
Mg 0.009 0.147 0.452
Mg 0.026 0.866 0.558
Mg 0.523 0.648 0.556
Mg 0.002 0.514 0.498
Mg 0.517 0.005 0.502
Mg 0.266 0.644 0.758
Mg 0.772 0.879 0.763
Mg 0.745 0.351 0.247
Mg 0.238 0.131 0.242
Sn 0.270 0.607 0.204
Sn 0.721 0.856 0.239
Sn 0.754 0.380 0.716
Sn 0.274 0.159 0.775
Sn 0.260 0.370 0.005
Sn 0.726 0.123 0.002
Sn 0.267 0.869 0.010
Sn 0.764 0.637 0.000
O 0.401 0.209 0.927
O 0.602 0.790 0.086
O 0.097 0.709 0.081
O 0.698 0.468 0.576
F 0.910 0.290 0.932
F 0.845 0.704 0.505
F 0.356 0.820 0.511
F 0.220 0.576 0.615
F 0.737 0.959 0.622
F 0.788 0.447 0.380
F 0.297 0.061 0.384
F 0.569 0.726 0.700
F 0.073 0.804 0.701
F 0.349 0.719 0.895
F 0.850 0.793 0.895
F 0.135 0.234 0.118
F 0.522 0.047 0.189
F 0.980 0.038 0.817
F 0.202 0.049 0.569
F 0.944 0.208 0.308
F 0.435 0.296 0.305
F 0.839 0.968 0.440
F 0.325 0.547 0.433
F 0.672 0.195 0.495
F 0.171 0.319 0.497
F 0.079 0.734 0.294
F 0.630 0.292 0.108
F 0.469 0.480 0.786
F 0.930 0.494 0.191
F 0.016 0.977 0.196
F 0.973 0.538 0.786
F 0.487 0.984 0.803
Mg has 5 or 6 O/F at 1.91–2.13 Å; Sn has 3 or 4 O/F at 2.03–2.35 Å.

The relaxation of F1-2 on the coarser k-mesh, printed by the script:
step   energy/eV  volume/Å³  force/(eV/Å)  pressure/GPa  cycles
   1  -490.53426    695.763        0.4827          0.29      12
   2  -490.53968    681.935        0.4702         1.136      13
   3  -490.58616    687.117        0.0761          0.06      14
   4  -490.57147    691.368        0.1677        -0.431      14
   5  -490.59269    688.206        0.0359        -0.034      14

VASP's OSZICAR for F1-2, on the final 4×3×2 k-mesh:
       N       E                     dE             d eps       ncg     rms          rms(c)
DAV:   1    -0.490720038754E+03   -0.49072E+03   -0.87390E+00 12450   0.248E+01    0.332E+00
DAV:   2    -0.490569968730E+03    0.15007E+00   -0.11204E+00 12770   0.121E+01    0.130E+00
DAV:   3    -0.490587700777E+03   -0.17732E-01   -0.29530E-01 13160   0.352E+00    0.105E+00
DAV:   4    -0.490590376993E+03   -0.26762E-02   -0.21461E-02 12420   0.164E+00    0.855E-01
DAV:   5    -0.490596170020E+03   -0.57930E-02   -0.30242E-02 12640   0.134E+00    0.283E-01
DAV:   6    -0.490594833117E+03    0.13369E-02   -0.75865E-03 13090   0.117E+00    0.854E-02
DAV:   7    -0.490594707579E+03    0.12554E-03   -0.95799E-04 12770   0.256E-01    0.520E-02
DAV:   8    -0.490594651324E+03    0.56255E-04   -0.72480E-05  7670   0.104E-01    0.313E-02
DAV:   9    -0.490594244863E+03    0.40646E-03   -0.38540E-04  9750   0.124E-01    0.923E-03
DAV:  10    -0.490594268749E+03   -0.23887E-04   -0.41660E-05  5980   0.773E-02    0.761E-03
DAV:  11    -0.490594266661E+03    0.20883E-05   -0.10625E-05  5180   0.435E-02
   1 F= -.49059427E+03 E0= -.49059427E+03  d E =-.656161E-15

F1-3, as DFT relaxed it:
P1; a 5.408, b 9.831, c 12.935, α 90.1, β 94.8, γ 90.4
Mg 0.496 0.363 0.447
Mg 0.999 0.141 0.447
Mg 0.014 0.866 0.547
Mg 0.516 0.646 0.555
Mg 0.007 0.507 0.497
Mg 0.519 0.005 0.498
Mg 0.262 0.641 0.759
Mg 0.768 0.872 0.758
Mg 0.748 0.357 0.243
Mg 0.244 0.134 0.241
Sn 0.279 0.622 0.208
Sn 0.744 0.872 0.281
Sn 0.760 0.358 0.772
Sn 0.264 0.152 0.769
Sn 0.242 0.371 0.995
Sn 0.739 0.137 0.999
Sn 0.237 0.880 0.001
Sn 0.777 0.631 0.002
O 0.406 0.212 0.918
O 0.906 0.298 0.919
O 0.091 0.720 0.082
O 0.825 0.962 0.424
F 0.587 0.793 0.069
F 0.846 0.691 0.508
F 0.353 0.815 0.510
F 0.226 0.558 0.619
F 0.734 0.955 0.620
F 0.785 0.448 0.380
F 0.301 0.071 0.385
F 0.568 0.716 0.699
F 0.065 0.794 0.694
F 0.336 0.729 0.892
F 0.851 0.792 0.895
F 0.143 0.226 0.110
F 0.542 0.050 0.204
F 0.982 0.026 0.813
F 0.200 0.045 0.568
F 0.953 0.217 0.304
F 0.434 0.304 0.299
F 0.329 0.544 0.435
F 0.673 0.200 0.496
F 0.165 0.316 0.493
F 0.091 0.735 0.308
F 0.643 0.296 0.106
F 0.690 0.465 0.566
F 0.469 0.483 0.812
F 0.940 0.502 0.191
F 0.027 0.976 0.209
F 0.974 0.536 0.798
F 0.484 0.981 0.796
Mg has 5 or 6 O/F at 1.90–2.09 Å; Sn has 3 or 4 O/F at 2.05–2.32 Å.

The relaxation of F1-3 on the coarser k-mesh, printed by the script:
step   energy/eV  volume/Å³  force/(eV/Å)  pressure/GPa  cycles
   1  -490.51953    692.308        0.4649         0.291      14
   2  -490.52169    678.553        0.4791         1.277      12
   3  -490.56951    685.247        0.0472         0.009      14
   4  -490.57023    686.211        0.0657        -0.139      15
   5  -490.57545    685.236        0.0315        -0.034      18

VASP's OSZICAR for F1-3, on the final 4×3×2 k-mesh:
       N       E                     dE             d eps       ncg     rms          rms(c)
DAV:   1    -0.490592329768E+03   -0.49059E+03   -0.89178E+00 12370   0.262E+01    0.259E+00
DAV:   2    -0.490557573654E+03    0.34756E-01   -0.84525E-01 12780   0.871E+00    0.133E+00
DAV:   3    -0.490576437569E+03   -0.18864E-01   -0.24862E-01 13150   0.347E+00    0.929E-01
DAV:   4    -0.490577658063E+03   -0.12205E-02   -0.23568E-02 12850   0.168E+00    0.719E-01
DAV:   5    -0.490581387477E+03   -0.37294E-02   -0.22508E-02 12300   0.110E+00    0.227E-01
DAV:   6    -0.490580404243E+03    0.98323E-03   -0.60639E-03 13130   0.101E+00    0.547E-02
DAV:   7    -0.490580282318E+03    0.12193E-03   -0.74471E-04 12590   0.191E-01    0.405E-02
DAV:   8    -0.490580155578E+03    0.12674E-03   -0.11556E-04  7610   0.906E-02    0.210E-02
DAV:   9    -0.490579874839E+03    0.28074E-03   -0.14811E-04  7320   0.962E-02    0.632E-03
DAV:  10    -0.490579843670E+03    0.31170E-04   -0.56059E-05  6690   0.599E-02    0.671E-03
DAV:  11    -0.490579855894E+03   -0.12224E-04   -0.11013E-05  5180   0.517E-02
   1 F= -.49057986E+03 E0= -.49057986E+03  d E =-.304563E-27

F1-5, as DFT relaxed it:
P1; a 5.403, b 9.886, c 12.948, α 90.9, β 95.2, γ 90.4
Mg 0.491 0.366 0.449
Mg 0.002 0.145 0.451
Mg 0.018 0.864 0.555
Mg 0.507 0.645 0.547
Mg 0.010 0.510 0.495
Mg 0.510 0.006 0.501
Mg 0.269 0.643 0.758
Mg 0.766 0.874 0.760
Mg 0.755 0.351 0.245
Mg 0.234 0.132 0.238
Sn 0.317 0.593 0.269
Sn 0.715 0.863 0.235
Sn 0.766 0.363 0.768
Sn 0.264 0.156 0.773
Sn 0.239 0.379 0.998
Sn 0.744 0.145 0.995
Sn 0.279 0.886 0.006
Sn 0.746 0.643 0.000
O 0.400 0.217 0.922
O 0.905 0.306 0.916
O 0.608 0.804 0.080
O 0.317 0.545 0.422
F 0.101 0.722 0.075
F 0.842 0.697 0.506
F 0.349 0.820 0.508
F 0.225 0.562 0.617
F 0.732 0.955 0.620
F 0.785 0.437 0.382
F 0.292 0.062 0.382
F 0.566 0.720 0.695
F 0.069 0.797 0.698
F 0.358 0.726 0.895
F 0.850 0.788 0.891
F 0.135 0.235 0.113
F 0.516 0.049 0.185
F 0.976 0.031 0.812
F 0.196 0.046 0.568
F 0.941 0.204 0.306
F 0.435 0.294 0.300
F 0.831 0.967 0.438
F 0.666 0.196 0.494
F 0.167 0.313 0.498
F 0.076 0.745 0.294
F 0.645 0.301 0.106
F 0.694 0.469 0.566
F 0.478 0.488 0.810
F 0.985 0.487 0.210
F 0.016 0.978 0.190
F 0.982 0.537 0.796
F 0.480 0.982 0.798
Mg has 5 or 6 O/F at 1.90–2.13 Å; Sn has 3 or 4 O/F at 2.03–2.35 Å.

The relaxation of F1-5 on the coarser k-mesh, printed by the script:
step   energy/eV  volume/Å³  force/(eV/Å)  pressure/GPa  cycles
   1  -490.33881    695.588        0.4424         0.277      13
   2  -490.33555    681.764        0.4787          1.25      12
   3  -490.38221    687.449         0.162         0.104      15
   4  -490.35551     688.59        0.4718        -0.329      14
   5  -490.39312    688.211        0.0405         0.022      16
   6  -490.39288    688.897        0.0545        -0.039      16
   7  -490.39464     688.62        0.0239        -0.019      13

VASP's OSZICAR for F1-5, on the final 4×3×2 k-mesh:
       N       E                     dE             d eps       ncg     rms          rms(c)
DAV:   1    -0.490532240143E+03   -0.49053E+03   -0.88159E+00 12350   0.252E+01    0.332E+00
DAV:   2    -0.490375162248E+03    0.15708E+00   -0.11069E+00 12890   0.116E+01    0.129E+00
DAV:   3    -0.490392192663E+03   -0.17030E-01   -0.28662E-01 13090   0.348E+00    0.102E+00
DAV:   4    -0.490395399805E+03   -0.32071E-02   -0.23210E-02 12390   0.173E+00    0.792E-01
DAV:   5    -0.490400875730E+03   -0.54759E-02   -0.31031E-02 12480   0.146E+00    0.274E-01
DAV:   6    -0.490399637183E+03    0.12385E-02   -0.69287E-03 13000   0.108E+00    0.605E-02
DAV:   7    -0.490399520733E+03    0.11645E-03   -0.96888E-04 12670   0.218E-01    0.417E-02
DAV:   8    -0.490399446443E+03    0.74290E-04   -0.80710E-05  7570   0.769E-02    0.241E-02
DAV:   9    -0.490399107861E+03    0.33858E-03   -0.25826E-04  8860   0.926E-02    0.731E-03
DAV:  10    -0.490399108905E+03   -0.10437E-05   -0.37662E-05  6360   0.698E-02
   1 F= -.49039911E+03 E0= -.49039911E+03  d E =-.853345E-22

F1-6, as DFT relaxed it:
P1; a 5.374, b 9.877, c 13.031, α 90.9, β 94.2, γ 90.0
Mg 0.485 0.368 0.456
Mg 0.985 0.147 0.455
Mg 0.999 0.865 0.557
Mg 0.499 0.647 0.556
Mg 0.981 0.513 0.499
Mg 0.491 0.004 0.503
Mg 0.248 0.645 0.758
Mg 0.746 0.875 0.762
Mg 0.729 0.351 0.248
Mg 0.221 0.134 0.245
Sn 0.262 0.602 0.208
Sn 0.707 0.857 0.240
Sn 0.752 0.382 0.717
Sn 0.263 0.155 0.775
Sn 0.359 0.382 0.992
Sn 0.889 0.122 0.996
Sn 0.289 0.868 0.012
Sn 0.786 0.640 0.000
O 0.199 0.208 0.927
O 0.619 0.794 0.084
O 0.115 0.707 0.081
O 0.676 0.467 0.577
F 0.684 0.302 0.925
F 0.823 0.702 0.504
F 0.332 0.818 0.511
F 0.196 0.574 0.616
F 0.704 0.953 0.622
F 0.769 0.447 0.381
F 0.274 0.060 0.386
F 0.548 0.723 0.699
F 0.052 0.802 0.700
F 0.350 0.719 0.894
F 0.851 0.796 0.894
F 0.084 0.234 0.124
F 0.498 0.040 0.193
F 0.950 0.038 0.800
F 0.173 0.048 0.571
F 0.922 0.208 0.313
F 0.416 0.295 0.310
F 0.815 0.967 0.440
F 0.305 0.545 0.434
F 0.647 0.194 0.499
F 0.148 0.318 0.499
F 0.074 0.736 0.293
F 0.580 0.295 0.116
F 0.447 0.475 0.785
F 0.914 0.497 0.192
F 0.998 0.980 0.198
F 0.949 0.547 0.789
F 0.464 0.978 0.813
Mg has 5 or 6 O/F at 1.91–2.13 Å; Sn has 3 or 4 O/F at 2.03–2.37 Å.

The relaxation of F1-6 on the coarser k-mesh, printed by the script:
step   energy/eV  volume/Å³  force/(eV/Å)  pressure/GPa  cycles
   1    -490.343    697.395        0.4619         0.272      11
   2  -490.35196    683.534        0.4563         1.138      13
   3  -490.40136    687.894        0.0557         0.124      12
   4  -490.39131     691.53        0.0804        -0.328      15
   5  -490.40556    689.642        0.0238        -0.046      16

VASP's OSZICAR for F1-6, on the final 5×3×2 k-mesh:
       N       E                     dE             d eps       ncg     rms          rms(c)
DAV:   1    -0.490426747035E+03   -0.49043E+03   -0.77399E+00 14190   0.285E+01    0.282E+00
DAV:   2    -0.490374739844E+03    0.52007E-01   -0.85465E-01 15315   0.101E+01    0.142E+00
DAV:   3    -0.490399188020E+03   -0.24448E-01   -0.25177E-01 15345   0.357E+00    0.105E+00
DAV:   4    -0.490402993800E+03   -0.38058E-02   -0.21529E-02 15360   0.115E+00    0.827E-01
DAV:   5    -0.490406297752E+03   -0.33040E-02   -0.27996E-02 14445   0.101E+00    0.218E-01
DAV:   6    -0.490406322755E+03   -0.25004E-04   -0.41446E-03 15105   0.838E-01    0.590E-02
DAV:   7    -0.490406138698E+03    0.18406E-03   -0.71667E-04 15030   0.139E-01    0.363E-02
DAV:   8    -0.490406013377E+03    0.12532E-03   -0.10106E-04  9480   0.111E-01    0.179E-02
DAV:   9    -0.490405812083E+03    0.20129E-03   -0.83802E-05  9615   0.755E-02    0.571E-03
DAV:  10    -0.490405736097E+03    0.75986E-04   -0.21096E-05  6660   0.454E-02    0.587E-03
DAV:  11    -0.490405765461E+03   -0.29364E-04   -0.86023E-06  6000   0.443E-02    0.189E-03
DAV:  12    -0.490405771149E+03   -0.56880E-05   -0.64486E-06  6000   0.336E-02
   1 F= -.49040577E+03 E0= -.49040577E+03  d E =-.193411E-20
